# Phonons of Sb2Ir in DFT: USb3Ir2

Calculated with VASP (r²SCAN+rVV10) and phonopy.

## The displacements

| Run | Atom | Displacement (Å) | Energy above the undisplaced cell (meV) | Restoring force over displacement (eV/Å²) | Electronic steps |
| --- | --- | --- | --- | --- | --- |
| 1 | Sb 1 | 0.0016 0.0000 0.0199 | 2.36 | 10.838 | 30 |
| 2 | Sb 1 | −0.0145 −0.0101 0.0093 | 2.51 | 12.601 | 23 |
| 3 | Sb 1 | 0.0145 −0.0101 −0.0093 | 1.77 | 10.820 | 16 |
| 4 | Sb 25 | 0.0016 0.0000 0.0199 | 2.13 | 11.737 | 25 |
| 5 | Sb 25 | −0.0145 −0.0101 0.0093 | 2.28 | 12.275 | 16 |
| 6 | Sb 25 | 0.0145 −0.0101 −0.0093 | 3.58 | 18.149 | 20 |
| 7 | Ir 49 | 0.0016 0.0000 0.0199 | 3.88 | 16.326 | 16 |
| 8 | Ir 49 | −0.0145 −0.0101 0.0093 | 2.68 | 15.265 | 32 |
| 9 | Ir 49 | 0.0145 −0.0101 −0.0093 | 3.45 | 16.192 | 40 |
| 10 | Sb 1 | −0.0016 0.0000 −0.0199 | 2.20 | 11.297 | 20 |
| 11 | Sb 1 | 0.0145 0.0101 −0.0093 | 2.61 | 12.709 | 34 |
| 12 | Sb 1 | −0.0145 0.0101 0.0093 | 2.71 | 10.969 | 17 |
| 13 | Sb 25 | −0.0016 0.0000 −0.0199 | 2.51 | 11.078 | 22 |
| 14 | Sb 25 | 0.0145 0.0101 −0.0093 | 2.81 | 12.693 | 19 |
| 15 | Sb 25 | −0.0145 0.0101 0.0093 | 3.86 | 18.561 | 17 |
| 16 | Ir 49 | −0.0016 0.0000 −0.0199 | 2.76 | 16.560 | 15 |
| 17 | Ir 49 | 0.0145 0.0101 −0.0093 | 3.34 | 15.004 | 23 |
| 18 | Ir 49 | −0.0145 0.0101 0.0093 | 3.14 | 16.314 | 27 |

## The run that the report quotes

```
DAV:   9    -0.250928184498E+04   -0.36328E-03   -0.19730E-03 18330   0.454E-01    0.427E-01
DAV:  10    -0.250928203720E+04   -0.19221E-03   -0.61815E-04 17610   0.314E-01    0.886E-02
DAV:  11    -0.250928205827E+04   -0.21068E-04   -0.10402E-04 15810   0.157E-01    0.658E-02
DAV:  12    -0.250928208135E+04   -0.23080E-04   -0.45798E-05 14400   0.109E-01    0.217E-02
DAV:  13    -0.250928210581E+04   -0.24466E-04   -0.66544E-05 16305   0.656E-02    0.152E-02
DAV:  14    -0.250928210922E+04   -0.34101E-05   -0.13917E-05  9360   0.614E-02    0.231E-02
DAV:  15    -0.250928210909E+04    0.13254E-06   -0.11933E-06  6480   0.274E-02
   1 F= -.25092821E+04 E0= -.25092821E+04  d E =-.436545E-14
```

```
  FREE ENERGIE OF THE ION-ELECTRON SYSTEM (eV)
  ---------------------------------------------------
  free  energy   TOTEN  =     -2509.28210909 eV

  energy  without entropy=    -2509.28210909  energy(sigma->0) =    -2509.28210909
 POSITION                                       TOTAL-FORCE (eV/Angst)
 -----------------------------------------------------------------------------------
     -7.01505     -7.45642     12.94503         0.010544     -0.019453     -0.033383
      2.44964     -7.45642      6.85376         0.007643     -0.024465     -0.006248
      5.28780     -7.45642      0.75262         0.009799     -0.023698     -0.006262
     -4.17689     -7.45642      6.84388         0.009153     -0.023565     -0.006038
     -0.38851     -7.45642     12.95491         0.009912     -0.025542     -0.005451
      9.07618     -7.45642      6.86364         0.010069     -0.025028     -0.004806
     -2.91850     -4.16798      8.40898        -0.008873     -0.027314      0.007010
     -2.91850    -10.74486      8.40898        -0.010363     -0.024692      0.007004
     -0.08034    -10.74486      2.30783        -0.009400     -0.025111      0.005866
     -0.08034     -4.16798      2.30783        -0.010290     -0.022561      0.012996
      3.70803     -4.16798      8.41886        -0.042862     -0.012656     -0.025713
      3.70803    -10.74486      8.41886        -0.008700     -0.024356      0.005979
     -4.33758     -5.69735     11.45955        -0.010906      0.023971      0.005299
      5.12711     -5.69735      5.36829        -0.011228      0.024525      0.005279
      7.96527     -5.69735     -0.73286        -0.009948      0.023295      0.004986
     -1.49942     -5.69735      5.35841        -0.009811      0.028129      0.005423
      1.33873     -5.69735     -0.74274        -0.008022      0.021728      0.009473
     -8.12596     -5.69735      5.34853        -0.009496      0.024728      0.006904
      1.03057     -2.40891      9.90434         0.007737      0.011544     -0.079507
      1.03057     -8.98580      9.90434         0.010085      0.023124     -0.005884
      3.86872     -8.98580      3.80319         0.009009      0.026130     -0.004716
      3.86872     -2.40891      3.80319         0.006023      0.023132     -0.008428
     -2.75781     -8.98580      3.79331         0.009756      0.024871     -0.006108
     -2.75781     -2.40891      3.79331         0.013642      0.021342     -0.001456
     -0.82640     -4.19062     11.12093         0.000264     -0.019464      0.010694
     -0.82640    -10.76751     11.12093         0.003528     -0.017339      0.012474
      2.01176    -10.76751      5.01978         0.004173     -0.020119      0.011458
      2.01176     -4.19062      5.01978         0.037141     -0.053195     -0.090752
      4.84992     -4.19062     -1.08136         0.007083     -0.019602      0.013316
     -4.61477     -4.19062      5.00990         0.004711     -0.017379      0.009856
      6.98407     -7.47906      4.15170        -0.005065     -0.017436     -0.011849
     -2.48062     -7.47906     10.24296        -0.006034     -0.019129     -0.012699
      0.35754     -7.47906      4.14182        -0.003411     -0.016897     -0.011634
      0.35754     -0.90218      4.14182        -0.002761     -0.019274     -0.013248
     -6.26900     -7.47906      4.13194        -0.002561     -0.015970     -0.010652
      3.19569     -7.47906     -1.95933        -0.003280     -0.018604     -0.012240
     -1.06154     -2.38627      7.19239        -0.011726      0.019725     -0.021873
     -1.06154     -8.96315      7.19239        -0.003569      0.018580     -0.012034
      1.77662     -8.96315      1.09124        -0.003606      0.018176     -0.011101
      1.77662     -2.38627      1.09124        -0.004845      0.018375     -0.007359
     -3.89970     -8.96315     13.29353        -0.003962      0.017346     -0.012931
      5.56499     -8.96315      7.20227        -0.002794      0.017982     -0.011385
      0.59268     -5.67471      8.07035         0.009598      0.037265     -0.020822
      0.59268    -12.25159      8.07035         0.000842      0.017953      0.011846
     -6.03385     -5.67471      8.06047         0.003889      0.016474      0.012331
      3.43084     -5.67471      1.96921         0.003551      0.017239      0.012963
      7.21922     -5.67471      8.08023         0.004058      0.018104      0.012194
     -2.24547     -5.67471     14.17150         0.004199      0.019851      0.012192
      1.39523     -3.28240      7.36624        -0.009094      0.001044      0.303555
      1.39678     -9.85928      7.38618        -0.030030     -0.005963     -0.025261
      4.23494     -9.85928      1.28504        -0.029180     -0.003726     -0.026822
      4.23494     -3.28240      1.28504        -0.032799     -0.002685     -0.034695
     -1.44138     -9.85928     13.48733        -0.030772     -0.004609     -0.026355
     -1.44138     -3.28240     13.48733        -0.032027     -0.002834     -0.035168
     -1.86564     -6.57084      7.87656         0.029377     -0.007261      0.028638
      7.59906     -6.57084      1.78530         0.032670     -0.000516      0.028482
     -8.49217     -6.57084      7.86668         0.030994     -0.003000      0.023251
      0.97252     -6.57084      1.77542         0.030481     -0.003731      0.023082
      4.76090     -6.57084      7.88644         0.031187     -0.004326      0.027067
     -4.70379     -6.57084     13.97771         0.030149     -0.008369      0.026702
     -3.28472     -3.29449     10.92713         0.032756      0.003996      0.023756
     -3.28472     -9.87137     10.92713         0.031608      0.003660      0.026240
     -0.44656     -9.87137      4.82599         0.031033      0.004378      0.026556
     -0.44656     -3.29449      4.82599         0.015595      0.011661      0.001979
      2.39160     -3.29449     -1.27516         0.023033      0.002141      0.008859
      2.39160     -9.87137     -1.27516         0.030385      0.003787      0.026473
      9.44239     -6.58293      4.34549        -0.029259      0.002916     -0.028696
     -0.02230     -6.58293     10.43675        -0.025381      0.013932     -0.027799
      2.81586     -6.58293      4.33561        -0.029075     -0.000920     -0.027503
     -6.64883     -6.58293     10.42687        -0.029474      0.011748     -0.028345
     -3.81068     -6.58293      4.32573        -0.031546      0.001985     -0.027449
      5.65401     -6.58293     -1.76554        -0.033527      0.005948     -0.027511
 -----------------------------------------------------------------------------------
    total drift:                               -0.000147     -0.000062     -0.000806
```

## Frequencies at the wave vectors that the supercell holds, in THz

(0.000, −0.333, −0.333): 2.04 2.28 2.33 2.46 2.60 2.66 3.29 3.37 3.37 3.43 3.47 3.85 3.90 4.04 4.05 4.20 4.43 4.60 5.03 5.14 5.18 5.31 5.35 5.47 5.60 5.69 5.74 5.84 5.89 5.98 6.13 6.23 6.62 6.78 6.85 7.06

(0.500, −0.333, 0.167): 2.15 2.15 2.33 2.33 2.83 2.83 3.18 3.18 3.48 3.48 3.56 3.56 3.91 3.91 4.16 4.16 4.29 4.29 5.01 5.01 5.26 5.26 5.49 5.49 5.61 5.61 5.92 5.92 6.07 6.07 6.22 6.22 6.71 6.71 6.91 6.91

(0.500, 0.000, 0.500): 2.43 2.43 2.54 2.54 2.88 2.88 2.89 2.89 3.41 3.41 3.44 3.44 3.96 3.96 4.10 4.10 4.85 4.85 4.87 4.87 5.33 5.33 5.34 5.34 5.77 5.77 5.77 5.77 6.15 6.15 6.25 6.25 6.76 6.76 6.76 6.76
